# A search for the first reaction for F1-1: Y3Ga5B8O24

Its self-consistent runs, the preliminary ones and those for corrections included. Energies and band edges depend on the cutoff and k-points, and different programs and functionals share no zero
| Program | Functional | Cutoff (eV) | Cell | Å³/atom | k-points | Energy (eV) | Pressure (GPa) | Largest force (eV/Å) |
| --- | --- | --- | --- | --- | --- | --- | --- | --- |
| VASP | r2scan+rvv10 (spin) | 500 | Ga2B2O6 | 8.589 | 13 | −95.07110 |  | 0.0368 |
| VASP | r2scan+rvv10 | 600 | Ga2B2O6 | 8.534 | 10 | −95.09014 | 0.022 | 0.0010 |
| VASP | r2scan+rvv10 | 600 | Ga2B2O6 | 8.534 | 32 | −95.09107 | 0.050 | 0.0010 |
| VASP | r2scan+rvv10 (spin) | 500 | Y6B6O18 | 10.917 | 8 | −370.59619 |  | 0.0917 |
| VASP | r2scan+rvv10 | 600 | Y6B6O18 | 10.835 | 7 | −370.61299 | 0.035 | 0.0060 |
| VASP | r2scan+rvv10 | 600 | Y6B6O18 | 10.835 | 18 | −370.61460 | 0.039 | 0.0055 |
| VASP | r2scan+rvv10 | 600 | O1H2 | 650.000 | 1 | −15.06425 | −0.002 | 0.0013 |
| VASP | r2scan+rvv10 | 600 | O1H2 | 650.000 | 1 | −15.06427 | −0.002 | 0.0012 |
| VASP | r2scan+rvv10 (spin) | 500 | H24O12 | 7.553 | 6 | −189.25167 |  | 0.1471 |
| VASP | r2scan+rvv10 | 600 | H24O12 | 7.623 | 6 | −189.36414 | 0.038 | 0.0126 |
| VASP | r2scan+rvv10 | 600 | H24O12 | 7.623 | 16 | −189.36403 | −0.232 | 0.0126 |
| VASP | r2scan+rvv10 (spin) | 500 | H24O12 | 7.799 | 6 | −189.14530 |  | 0.1302 |
| VASP | r2scan+rvv10 | 600 | H24O12 | 7.701 | 6 | −189.29033 | 0.054 | 0.0072 |
| VASP | r2scan+rvv10 | 600 | H24O12 | 7.701 | 18 | −189.29000 | −0.189 | 0.0077 |
| VASP | r2scan+rvv10 (spin) | 500 | H8O4 | 6.227 | 12 | −63.04217 |  | 0.1829 |
| VASP | r2scan+rvv10 | 600 | H8O4 | 6.065 | 12 | −63.09342 | 0.128 | 0.0228 |
| VASP | r2scan+rvv10 | 600 | H8O4 | 6.065 | 40 | −63.09322 | −0.156 | 0.0229 |
| VASP | r2scan+rvv10 (spin) | 500 | Ga4H4O8 | 8.202 | 15 | −131.90473 |  | 0.1099 |
| VASP | r2scan+rvv10 | 600 | Ga4H4O8 | 8.141 | 10 | −131.93431 | 0.010 | 0.0165 |
| VASP | r2scan+rvv10 | 600 | Ga4H4O8 | 8.141 | 42 | −131.93769 | 0.043 | 0.0178 |
| VASP | r2scan+rvv10 (spin) | 500 | Y2B12H6O24 | 9.707 | 4 | −396.62573 |  | 0.1678 |
| VASP | r2scan+rvv10 | 600 | Y2B12H6O24 | 9.373 | 4 | −396.80358 | −0.000 | 0.0088 |
| VASP | r2scan+rvv10 | 600 | Y2B12H6O24 | 9.373 | 13 | −396.80427 | −0.113 | 0.0082 |
| VASP | r2scan+rvv10 (spin) | 500 | Y4B12H12O30 | 9.003 | 6 | −522.77937 |  | 0.1833 |
| VASP | r2scan+rvv10 | 600 | Y4B12H12O30 | 8.835 | 6 | −522.90792 | −0.075 | 0.0239 |
| VASP | r2scan+rvv10 | 600 | Y4B12H12O30 | 8.835 | 20 | −522.90865 | −0.079 | 0.0249 |
| VASP | r2scan+rvv10 (spin) | 500 | B8O18Y4 | 9.189 | 10 | −337.01943 |  | 0.1149 |
| VASP | r2scan+rvv10 | 600 | B8O18Y4 | 9.106 | 7 | −337.04549 | 0.024 | 0.0373 |
| VASP | r2scan+rvv10 | 600 | B8O18Y4 | 9.106 | 42 | −337.04622 | 0.029 | 0.0372 |
